# Excerpts of the DFT runs: Al5N3P2O12

Calculated with VASP (r²SCAN+rVV10).

The nominal charges in Al5N3P2O12 are Al +3, N +5, P -3 and O -2.

VASP, the last line of OSZICAR for every state that had DFT:
polymorph S1, state S1, 44 atoms: 1 F= -.40556862E+03 E0= -.40556862E+03  d E =-.205787E-11
    E0 / atoms = -405.56862 / 44 = -9.21747 eV
polymorph S2, state S2, 44 atoms: 1 F= -.40550369E+03 E0= -.40550369E+03  d E =-.231308E-20
    E0 / atoms = -405.50369 / 44 = -9.21599 eV
polymorph S3, state S3, 44 atoms: 1 F= -.40532445E+03 E0= -.40532445E+03  d E =-.209102E-17
    E0 / atoms = -405.32445 / 44 = -9.21192 eV
polymorph S4, state S4, 44 atoms: 1 F= -.40507059E+03 E0= -.40507059E+03  d E =-.110259E-13
    E0 / atoms = -405.07059 / 44 = -9.20615 eV
polymorph S6, state S6, 44 atoms: 1 F= -.40503183E+03 E0= -.40503183E+03  d E =-.144423E-22
    E0 / atoms = -405.03183 / 44 = -9.20527 eV
polymorph S7, state S7, 44 atoms: 1 F= -.40502420E+03 E0= -.40502420E+03  d E =-.221784E-27
    E0 / atoms = -405.02420 / 44 = -9.20510 eV
polymorph S8, state S8, 44 atoms: 1 F= -.40500593E+03 E0= -.40500593E+03  d E =-.744408E-31
    E0 / atoms = -405.00593 / 44 = -9.20468 eV
polymorph S11, state S11, 44 atoms: 1 F= -.40494803E+03 E0= -.40494803E+03  d E =-.185299E-18
    E0 / atoms = -404.94803 / 44 = -9.20336 eV
polymorph S9, state S9, 44 atoms: 1 F= -.40494052E+03 E0= -.40494052E+03  d E =-.189118E-22
    E0 / atoms = -404.94052 / 44 = -9.20319 eV
polymorph S15, state S15, 44 atoms: 1 F= -.40492882E+03 E0= -.40492882E+03  d E =-.111352E-27
    E0 / atoms = -404.92882 / 44 = -9.20293 eV

VASP's OSZICAR for state S1:
       N       E                     dE             d eps       ncg     rms          rms(c)
DAV:   1    -0.405592916741E+03   -0.40559E+03   -0.83086E+00  8664   0.167E+01    0.530E+00
DAV:   2    -0.405574397055E+03    0.18520E-01   -0.33189E-01  9432   0.279E+00    0.428E+00
DAV:   3    -0.405579703836E+03   -0.53068E-02   -0.18546E-01  9488   0.158E+00    0.720E-01
DAV:   4    -0.405568440390E+03    0.11263E-01   -0.52631E-02  9344   0.122E+00    0.600E-01
DAV:   5    -0.405568741793E+03   -0.30140E-03   -0.46594E-03  9224   0.299E-01    0.153E-01
DAV:   6    -0.405568641045E+03    0.10075E-03   -0.56399E-04  9688   0.180E-01    0.148E-01
DAV:   7    -0.405568619229E+03    0.21816E-04   -0.17239E-04  9360   0.619E-02    0.362E-02
DAV:   8    -0.405568615489E+03    0.37402E-05   -0.23715E-05  5064   0.561E-02
   1 F= -.40556862E+03 E0= -.40556862E+03  d E =-.205787E-11

VASP's OUTCAR for state S1, positions and forces, with the atoms in the order N N N N N N O O O O O O O O O O O O O O O O O O O O O O O O Al Al Al Al Al Al Al Al Al Al P P P P:
 POSITION                                       TOTAL-FORCE (eV/Angst)
 -----------------------------------------------------------------------------------
      8.62535      2.93546      4.81746        -0.009863     -0.004589      0.029039
      6.96039      4.79918      6.34447         0.003982     -0.002304      0.004051
      4.13619      6.59430      0.10967        -0.009932      0.014249     -0.000692
      3.78814      7.63355      0.16848         0.009763     -0.014217     -0.000414
      7.91815      5.25561      6.62475        -0.003614      0.002022     -0.002007
      8.39203      2.31427      5.68729         0.012165     -0.001003     -0.032019
      7.27878      7.72812      5.78075         0.007638      0.000090     -0.001049
      2.68345      2.86032      2.63547        -0.001206     -0.002539      0.004407
      7.39777      4.52840      3.18796        -0.000104      0.005017      0.006395
      6.87162      4.35795      0.75482        -0.001972     -0.005465     -0.000937
      6.26381      1.07512      4.27474         0.008383     -0.001378     -0.003514
      8.81622      8.03357      2.35600         0.001660     -0.009195      0.001569
      9.94983      3.15016      7.64422        -0.001906     -0.001972      0.000179
      3.95114      5.13154      7.07702         0.000791      0.004194     -0.003373
      3.32383      0.53280      1.27066        -0.000713     -0.000851      0.001310
      4.98943      4.61698      2.38114        -0.006676     -0.000451      0.006899
      6.42709      1.00523      7.10737        -0.004096      0.002832     -0.000653
      6.51625      2.01262      1.98518        -0.002143     -0.006571      0.006087
     10.18123      7.53068      5.97506         0.000715     -0.002838     -0.000473
      3.17180      0.48553      4.16438        -0.001649      0.001111     -0.002487
      2.16756      4.86879      1.32965        -0.001493      0.004596      0.001723
     10.87184      7.41827      8.61149         0.000075     -0.002550     -0.001399
      8.24683      1.37196      8.66700         0.006102      0.003291      0.001096
      4.89519      3.07437      8.23377         0.000953      0.003583      0.002795
      8.26925      0.52371      2.86762        -0.012296      0.005772     -0.006161
      4.43799      2.97286      0.24774         0.001178      0.002271     -0.005282
      5.15158      6.69469      4.97938         0.000711     -0.004763     -0.003144
      5.11454      8.68260      6.52380         0.000143     -0.002324      0.007736
     10.07395      5.20019      4.31427         0.000230      0.002557      0.000611
      6.54134      6.53960      2.00804        -0.005055      0.009684     -0.004003
      2.48872      1.10522      2.69834        -0.002124      0.000924      0.001570
      6.11714      2.34708      0.30149        -0.001778      0.002779      0.007396
      9.15569      4.34481      3.17173        -0.003596     -0.002207     -0.002415
      6.39811      2.11841      8.48567         0.002326      0.000684      0.002955
     10.97712      6.04560      5.47244         0.002772      0.000061      0.005536
      7.50925      7.84691      1.19492        -0.000288      0.001388     -0.002523
     10.91321      8.63817      7.28837         0.001575      0.003161     -0.001146
      8.38411      5.06150      0.02414        -0.001042     -0.000821      0.002935
      3.65152      3.87697      1.50211        -0.004803     -0.000537      0.000609
      8.78582      8.56338      5.69748        -0.000310     -0.000806     -0.000717
      3.94610      3.34968      6.99357         0.002155     -0.003856     -0.010844
      6.76760      0.78460      2.86035         0.010751      0.006331     -0.000018
      5.83787      8.01120      5.35111        -0.000441     -0.000601     -0.001228
      6.42520      5.03870      2.12295         0.003031     -0.004755     -0.008401
 -----------------------------------------------------------------------------------
    total drift:                               -0.001723     -0.001156     -0.006823
